# Ideal strength: K2TlAgHg2Sb6O18, polymorph F1

The nominal charges in K2TlAgHg2Sb6O18 are K +1, Tl +1, Ag +1, Hg +1, Sb +5 and O -2.

## Ideal strength of K2TlAgHg2Sb6O18, polymorph F1

The ideal strength is the highest stress that a perfect crystal bears before it gives way. A real one fails at its flaws far sooner, but the ideal strength sets the limit, and shows which bonds go first and whether shear or tension is the easier way to fail.

This polymorph has several orderings, and the values are for one of them: F1-1, 60 atoms in P1, standing for 70% of the weight at 300 K.

The settings and the unstrained structure are those of the elastic constants: VASP with plane waves up to 600 eV and r²SCAN+rVV10, in a cell of 60 atoms with a 3×2×2 k-mesh. There is no spin polarisation or spin–orbit coupling. A load is applied in steps, each to the last one's relaxed cell. One strain is imposed, and the other five and the atoms relax until those stresses match the unstrained cell's, to forces under 10 meV/Å, or 20 after eight points. A relaxation starts from a guess in the open learned potential PET-OMat, where that stays near the start. That guess could break a bond too soon, so where the stress falls by over 3% straight after its highest, the step is done again without it. A load ends once its stress has fallen by about 2% from its highest, or after twelve steps, or at a step that doesn't settle. So only the first peak is found, which may be a slip or a change of structure rather than a fracture. The first pull is across the most widely spaced planes. The shear slides the most widely spaced planes along their shortest repeat, in one sense only. The cell keeps whatever symmetry the load leaves it, so a weaker way of failing that breaks that symmetry, or needs a larger cell, would be missed. The numbers of k-points and of points in the Fourier grids stay as they were, so along a stretch the k-mesh gets finer and the grids coarser.

For each point the listings have VASP's last cycle, its energy in eV and its stress, and then the largest force. The stress is in kbar, in the order xx, yy, zz, xy, yz, zx, and is positive in compression. In the tables it is multiplied by −0.1 and resolved on the load. It is the true stress, and the strain is the engineering one. Normal stresses first have the finite basis's offset taken off, which is 0.256 GPa, with tension positive, times the unstrained volume over the cell's own. The unstrained cell keeps a stress of -0.024 -0.006 -0.011 0.004 0.016 -0.002 GPa, with tension positive and in the order xx, yy, zz, yz, xz, xy. Indices are the conventional cell's, and Cartesian directions refer to the frame that has x along a and y along b. The unstrained cell's last point was:

```
DAV:  14    -0.969116317621E+03   -0.13169E-07   -0.17148E-07  3360   0.522E-03
   1 F= -.96911632E+03 E0= -.96911632E+03  d E =-.559416E-41
  in kB      -2.31685    -2.49237    -2.44780     0.01986    -0.04225    -0.15590
```

Gaps are followed on the k-mesh alone, whose points are in the calculated cell's reciprocal vectors, so the true one may be smaller.

The levels, in eV, are:

```
on the mesh  k = 0.3333 0.5000 0.0000  highest filled 4.2783  lowest empty 6.4032
on the mesh  k = 0.0000 0.0000 0.0000  highest filled 3.9101  lowest empty 5.9873
```

The gap is 5.9873 − 4.2783 = 1.7090 eV.

### The pull along [1 1 2]

In Cartesian axes the pull is along (0.00, 0.00, 1.00). Each step adds a strain of 4% to the last cell.

Step 1:

```
point 1
DAV:  22    -0.968352585841E+03    0.25827E-05   -0.15478E-06  3712   0.190E-02
   1 F= -.96835259E+03 E0= -.96835259E+03  d E =-.641885E-21
  in kB       2.36934     4.72669   -66.47607    -0.08030    -0.10973    -0.14529
  largest force 95.2 meV/Å
point 2
DAV:  14    -0.968360338634E+03   -0.16933E-05   -0.22252E-05  5712   0.402E-02
   1 F= -.96836034E+03 E0= -.96836034E+03  d E =-.315944E-37
  in kB      -6.54367    -6.45311   -74.31967    -0.02121    -0.01402    -0.11397
  largest force 27.9 meV/Å
point 3
DAV:  13    -0.968364618977E+03   -0.49753E-07   -0.18156E-05  6008   0.350E-02
   1 F= -.96836462E+03 E0= -.96836462E+03  d E =-.559648E-30
  in kB      -3.97426    -4.38616   -73.08257     0.02380    -0.04591    -0.16812
  largest force 26.8 meV/Å
point 4
DAV:  12    -0.968365094000E+03   -0.16531E-06   -0.10341E-05  4912   0.312E-02
   1 F= -.96836509E+03 E0= -.96836509E+03  d E =-.529299E-24
  in kB      -1.80267    -1.97305   -71.77319     0.03056    -0.05073    -0.13763
  largest force 11.5 meV/Å
point 5
DAV:  13    -0.968365378481E+03   -0.32803E-06   -0.16621E-05  5272   0.296E-02
   1 F= -.96836538E+03 E0= -.96836538E+03  d E =-.304921E-16
  in kB      -2.09151    -2.26906   -71.80597     0.01806    -0.04071    -0.13815
  largest force 56.2 meV/Å
point 6
DAV:  35    -0.968349434846E+03    0.13282E-05   -0.13222E-05  5304   0.392E-02
   1 F= -.96834943E+03 E0= -.96834943E+03  d E =-.866863E-97
  in kB      -4.92073    -5.04848   -72.22654    -0.19318     0.04933     0.05355
  largest force 161.9 meV/Å
point 7
DAV:  25    -0.968295711014E+03    0.37541E-06   -0.19882E-06  3568   0.171E-02
   1 F= -.96829571E+03 E0= -.96829571E+03  d E =-.109834E-72
  in kB      -6.80712    -6.93966   -71.55430    -0.54183     0.12071     0.21151
  largest force 322.7 meV/Å
point 8
DAV:  38    -0.968349251362E+03   -0.39382E-06   -0.65087E-06  4256   0.197E-02
   1 F= -.96834925E+03 E0= -.96834925E+03  d E =-.256122E-96
  in kB      -4.97114    -5.23456   -71.84113     0.06179    -0.07055    -0.17484
  largest force 87.6 meV/Å
point 9
DAV:  14    -0.968349188796E+03    0.22421E-05   -0.52845E-06  4304   0.280E-02
   1 F= -.96834919E+03 E0= -.96834919E+03  d E =-.118233E-23
  in kB      -4.88430    -5.15403   -71.76206     0.06800    -0.07729    -0.19028
  largest force 122.3 meV/Å
point 10
DAV:  26    -0.968360460229E+03    0.39923E-06   -0.48382E-06  4008   0.192E-02
   1 F= -.96836046E+03 E0= -.96836046E+03  d E =-.234055E-18
  in kB      -2.09608    -2.09447   -71.46251    -0.03541    -0.14690    -0.32129
  largest force 117.7 meV/Å
point 11
DAV:  22    -0.968360370352E+03    0.27394E-05   -0.22317E-05  5872   0.333E-02
   1 F= -.96836037E+03 E0= -.96836037E+03  d E =-.215188-102
  in kB      -0.84240    -1.06399   -71.32143    -0.08896    -0.07816    -0.14873
  largest force 112.2 meV/Å
point 12
DAV:  45    -0.968363875816E+03   -0.41910E-08   -0.14126E-05  5072   0.291E-02
   1 F= -.96836388E+03 E0= -.96836388E+03  d E =-.657910E-94
  in kB      -1.72554    -1.74584   -71.07521     0.04305    -0.01336    -0.17440
  largest force 54.7 meV/Å
point 13
DAV:  23    -0.968363916222E+03    0.15908E-05   -0.57910E-06  4440   0.223E-02
   1 F= -.96836392E+03 E0= -.96836392E+03  d E =-.378912E-33
  in kB      -2.31340    -2.35342   -71.70754     0.03785    -0.02098    -0.18653
  largest force 41.5 meV/Å
point 14
DAV:  19    -0.968365503972E+03   -0.21658E-05   -0.27065E-06  3640   0.251E-02
   1 F= -.96836550E+03 E0= -.96836550E+03  d E =-.496969E-14
  in kB      -2.11016    -2.35108   -71.63914    -0.05157     0.05261    -0.17941
  largest force 98.3 meV/Å
point 15
DAV:  26    -0.968341514986E+03    0.24160E-05   -0.34718E-06  3888   0.222E-02
   1 F= -.96834151E+03 E0= -.96834151E+03  d E =-.136422-103
  in kB      -1.97534    -2.20357   -72.17604    -0.08002    -0.14639    -0.04707
  largest force 187.9 meV/Å
point 16
DAV:  15    -0.968345517890E+03   -0.25010E-05   -0.21624E-05  5976   0.333E-02
   1 F= -.96834552E+03 E0= -.96834552E+03  d E =-.161760-101
  in kB      -2.04973    -2.37192   -72.15320    -0.01449    -0.16933    -0.08333
  largest force 174.7 meV/Å
point 17
DAV:  59    -0.968317238069E+03   -0.65184E-05   -0.71843E-05  5296   0.865E-02
   1 F= -.96831724E+03 E0= -.96831724E+03  d E =-.280751E-14
  in kB      -3.00875    -3.24604   -70.59138     0.25007     0.08088    -0.21329
  largest force 696.0 meV/Å
point 18
DAV:  17    -0.968345517881E+03    0.12025E-05   -0.49060E-06  4040   0.262E-02
   1 F= -.96834552E+03 E0= -.96834552E+03  d E =-.169744E-17
  in kB      -2.48205    -2.81044   -72.60252    -0.01335    -0.17362    -0.07804
  largest force 178.6 meV/Å
point 19
DAV:  41    -0.968363668210E+03    0.83860E-06   -0.25399E-05  5816   0.291E-02
   1 F= -.96836367E+03 E0= -.96836367E+03  d E =-.427057E-98
  in kB      -1.81016    -1.77920   -71.56521    -0.01121    -0.01336    -0.17106
  largest force 82.1 meV/Å
point 20
DAV:  19    -0.968364604774E+03   -0.95952E-06   -0.13116E-05  5016   0.311E-02
   1 F= -.96836460E+03 E0= -.96836460E+03  d E =-.511086E-92
  in kB      -2.17935    -2.32393   -71.73176    -0.05396    -0.02500    -0.17552
  largest force 73.5 meV/Å
point 21
DAV:  64    -0.968363183504E+03    0.25661E-05   -0.33475E-06  3232   0.282E-02
   1 F= -.96836318E+03 E0= -.96836318E+03  d E =-.145021E-83
  in kB      -2.30802    -2.58162   -71.86972    -0.05020     0.02700    -0.15065
  largest force 40.2 meV/Å
point 22
DAV:  13    -0.968364603814E+03   -0.32748E-06   -0.67943E-06  4480   0.306E-02
   1 F= -.96836460E+03 E0= -.96836460E+03  d E =-.862199E-19
  in kB      -2.15830    -2.29377   -71.70858    -0.04976    -0.02372    -0.17675
  largest force 72.0 meV/Å
```

The last point's cell, positions and forces are:

```
  volume of cell :      860.78
      direct lattice vectors                 reciprocal lattice vectors
    -7.320967800 -0.000648900  0.003462100    -0.136573309 -0.000244820  0.043628256
     0.018013700-10.236699800 -0.001053400     0.000029238 -0.097692160  0.043517326
     3.659589800  5.116971800 11.484644800     0.000041173 -0.000008887  0.087063624

 POSITION                                       TOTAL-FORCE (eV/Angst)
 -----------------------------------------------------------------------------------
     -3.52032     -2.03348     11.48283         0.003695     -0.007283      0.007690
     -3.56582      2.08277     11.48521        -0.002606     -0.002835      0.002975
     -5.73508     -5.07594      1.46311        -0.001377     -0.002976     -0.001961
      2.36597     -0.00279     10.05060         0.002875     -0.004414      0.003710
     -2.04484      0.08329     10.04562        -0.004062     -0.005698     -0.000096
     -1.31222     -5.11306      1.43262         0.000684     -0.000059     -0.003115
     -3.52363     -5.70022      0.00859        -0.000994     -0.009843      0.004062
     -3.51135     -9.66899      0.00835         0.006366      0.023511      0.004210
     -1.32088     -2.55867     10.01397        -0.004728      0.003028      0.000978
     -2.05719     -7.68961      1.51796         0.000851      0.006078     -0.002696
     -4.98273     -7.67705      1.49252        -0.006182     -0.001956     -0.003639
      1.58059     -2.55574      9.96811         0.001225      0.007175      0.000039
     -3.58987     -2.06609      3.83875        -0.000345     -0.001777     -0.002630
     -3.53115     -8.25397      3.82747        -0.001545      0.002527     -0.003767
     -2.15525     -0.01696      5.31764        -0.001390      0.001507      0.000181
     -4.99595     -0.00163      2.34968         0.001101      0.004552     -0.004052
     -2.17460     -0.05956      2.32775        -0.010916     -0.002804      0.002978
     -5.04351      0.02936      5.28220         0.000732      0.001566     -0.001733
      0.06523     -0.50045      3.65971        -0.000277     -0.009812      0.011495
     -0.00326     -4.54643      3.81671        -0.000038     -0.000810     -0.004145
     -1.37023     -2.57249      2.34921        -0.000855      0.000769     -0.010890
      1.46421     -2.50808      5.29199        -0.001359     -0.001463      0.000571
     -1.34435     -2.53591      5.32331         0.001005     -0.001942      0.001674
     -5.79140     -2.54984      2.35646        -0.002111     -0.002135     -0.001535
      0.06716      3.05761      7.62948         0.000212     -0.001595      0.001025
      0.10782     -3.13236      7.65611         0.000194      0.003401     -0.003539
      1.51438     -5.15491      9.13824         0.001455      0.001567     -0.005191
     -1.37665     -5.08693      6.19509        -0.000894      0.000225     -0.002582
      1.52129     -5.13041      6.16313         0.000020      0.000901     -0.002726
     -1.32192     -5.12354      9.13864         0.003659     -0.000250     -0.002492
     -3.57183     -5.63112      7.82728        -0.001737     -0.007263     -0.006281
     -3.66615      0.55673      7.66476         0.001423      0.001475      0.001122
     -5.00693      2.58664      6.15835        -0.001606      0.000167     -0.001542
     -2.13255      2.55625      9.11220         0.004549     -0.002365      0.001362
      2.29351      2.54740      9.11547         0.001838      0.000418      0.000788
     -2.20317      2.61117      6.18120         0.002060     -0.000271     -0.000978
     -0.00257      1.53243      5.36900        -0.003089     -0.004542     -0.005352
     -5.61471     -6.50568      3.76298        -0.003118     -0.003561     -0.003411
     -3.66356     -3.56574      6.15907         0.000225     -0.004651     -0.005533
     -1.96155     -1.39652      7.74410         0.007772      0.005846     -0.001567
     -3.66064     -3.62178      1.74169         0.001050      0.009816      0.005532
     -5.29621     -1.37230      0.16545        -0.007556      0.008864     -0.008004
     -3.57827      1.30751      9.58334        -0.003565      0.001123      0.008638
      0.10148     -3.82925      1.88724         0.008276     -0.008680      0.011111
      1.97972     -1.34073     11.48416        -0.003674      0.000784      0.000207
     -5.37268     -6.42766      0.01269         0.006782      0.012377      0.000730
     -3.54146     -8.92388      1.92613        -0.002452     -0.013048      0.002004
     -3.58438      1.28837      5.73709        -0.002652     -0.006264      0.011587
     -5.40444     -1.26908      3.83668        -0.009385      0.001834     -0.001228
     -1.76639     -1.30391      3.85020         0.005529      0.008396      0.006416
      0.08704     -3.82896      5.75353         0.005256     -0.002095      0.003648
      0.11789     -3.81353      9.56240         0.007589     -0.023678     -0.001266
     -1.71560     -6.39170      7.64598        -0.007408      0.006892      0.004017
      1.90053     -6.42342      7.63987         0.006976      0.006535      0.014483
     -0.19994      1.65543     10.37324         0.006211      0.013743      0.002459
     -2.35382     -1.62043      0.10537        -0.003389     -0.007107     -0.005021
      0.00010      0.38656      1.30055         0.004428     -0.014025     -0.070503
     -3.58608     -4.88138     10.16034        -0.002880      0.022543      0.049109
     -2.39649     -5.68520      3.69056         0.001234     -0.000867      0.004173
      1.23683     -0.52618      7.84599        -0.003084     -0.001552     -0.001501
 -----------------------------------------------------------------------------------
    total drift:                                0.006729     -0.005851     -0.008818
```

The levels, in eV, are:

```
on the mesh  k = 0.3333 0.5000 0.0000  highest filled 4.0654  lowest empty 6.1056
on the mesh  k = 0.0000 0.0000 0.0000  highest filled 3.7019  lowest empty 5.6106
```

The gap is 5.6106 − 4.0654 = 1.5452 eV.

The table follows the longest of each kind of bond that the unstrained crystal has, which are the contacts within 1.2 times an atom's nearest distance and under 1 Å longer than the sum of the covalent radii, or else under 1.1 times that sum, counting only a cation's distances to anions. Together, the steps are:

| strain (%) | stress (GPa) | energy (meV/atom) | volume (Å³/atom) | space group | gap on the mesh (eV) | longest Ag–O (Å) | longest Hg–O (Å) | longest K–O (Å) | longest Sb–O (Å) | longest Tl–O (Å) |
| --- | --- | --- | --- | --- | --- | --- | --- | --- | --- | --- |
| 0.00 | -0.011 | 0.00 | 14.097 | P1 | 1.709 | 2.830 | 2.938 | 2.791 | 2.036 | 2.996 |
| 4.00 | 6.920 | 12.53 | 14.346 | P1 | 1.545 | 2.875 | 2.925 | 2.798 | 2.067 | 3.163 |

At step 1 the atoms were still moving when the relaxation stopped, with a force of 72 meV/Å, so that row is no relaxed state. 

The crystal gave way or kept moving within the first step, so these steps don't measure its strength along this load.

### The shear on (0 0 −1) along [−1 0 0]

In Cartesian axes the plane's normal is (0.00, 0.00, -1.00), and the side that it faces slides along (-1.00, 0.00, 0.00). Each step adds a strain of 5.3% to the last cell.

Step 1:

```
point 1
DAV:  46    -0.968648353902E+03    0.18932E-05   -0.22278E-05  5912   0.353E-02
   1 F= -.96864835E+03 E0= -.96864835E+03  d E =-.552241E-24
  in kB      -2.43401    -2.51868    -2.03003    -0.19939    -0.29615   -32.19168
  largest force 97.6 meV/Å
point 2
DAV:  74    -0.968660700627E+03   -0.15690E-05   -0.18962E-05  6440   0.432E-02
   1 F= -.96866070E+03 E0= -.96866070E+03  d E =-.109027-101
  in kB      -2.11882    -2.36237    -2.78142    -0.07262    -0.22925   -32.53653
  largest force 131.1 meV/Å
point 3
DAV:  26    -0.968660693405E+03    0.77172E-06   -0.72480E-06  4720   0.232E-02
   1 F= -.96866069E+03 E0= -.96866069E+03  d E =-.168710E-18
  in kB      -1.96725    -2.21963    -2.66192    -0.07079    -0.22577   -32.53617
  largest force 133.5 meV/Å
point 4
DAV:   5    -0.968661810123E+03    0.14216E-05   -0.86836E-06  3930   0.297E-02
   1 F= -.96866181E+03 E0= -.96866181E+03  d E =-.761594E-29
  in kB      -2.50837    -2.52126    -2.64476     0.00872    -0.04990   -32.00562
  largest force 59.6 meV/Å
point 5
DAV:  13    -0.968661813343E+03    0.19563E-05   -0.17380E-05  5990   0.547E-02
   1 F= -.96866181E+03 E0= -.96866181E+03  d E =-.345589E-34
  in kB      -2.59001    -2.60316    -2.73991     0.01870    -0.05062   -32.01210
  largest force 52.0 meV/Å
point 6
DAV:  23    -0.968662681066E+03    0.97505E-06   -0.89266E-06  4800   0.218E-02
   1 F= -.96866268E+03 E0= -.96866268E+03  d E =-.285170E-17
  in kB      -2.67965    -2.77381    -2.80467    -0.01483    -0.09782   -32.34399
  largest force 148.7 meV/Å
point 7
DAV:  34    -0.968636612861E+03    0.26385E-05   -0.10183E-05  4990   0.225E-02
   1 F= -.96863661E+03 E0= -.96863661E+03  d E =-.362523E-31
  in kB      -1.57719    -1.95486    -2.28913     0.09052    -0.24849   -33.05928
  largest force 158.6 meV/Å
point 8
DAV:  15    -0.968649797444E+03   -0.29560E-05   -0.88637E-06  5350   0.274E-02
   1 F= -.96864980E+03 E0= -.96864980E+03  d E =-.354135E-28
  in kB      -1.05963    -1.78777    -1.27971     0.11044    -0.06702   -32.62629
  largest force 172.6 meV/Å
point 9
DAV:  32    -0.968651941445E+03    0.91302E-06   -0.66775E-06  4220   0.226E-02
   1 F= -.96865194E+03 E0= -.96865194E+03  d E =-.430761E-25
  in kB      -3.02993    -3.35642    -2.22600    -0.03445     0.29643   -32.17219
  largest force 236.8 meV/Å
point 10
DAV:  16    -0.968660936873E+03    0.41154E-06   -0.14910E-05  6020   0.352E-02
   1 F= -.96866094E+03 E0= -.96866094E+03  d E =-.664183E-23
  in kB      -2.57486    -2.67958    -2.36685     0.01425     0.02470   -32.38843
  largest force 96.9 meV/Å
point 11
DAV:  16    -0.968658684011E+03   -0.68831E-06   -0.68622E-06  4550   0.327E-02
   1 F= -.96865868E+03 E0= -.96865868E+03  d E =-.772185E-21
  in kB      -2.24718    -2.28647    -2.61166     0.06545    -0.08348   -32.70429
  largest force 107.4 meV/Å
point 12
DAV:  19    -0.968661950095E+03   -0.38762E-06   -0.67883E-06  4440   0.252E-02
   1 F= -.96866195E+03 E0= -.96866195E+03  d E =-.224669E-20
  in kB      -2.37061    -2.59169    -2.49423    -0.00018     0.04270   -32.41382
  largest force 42.2 meV/Å
point 13
DAV:  15    -0.968662108309E+03    0.66633E-06   -0.74576E-06  4360   0.217E-02
   1 F= -.96866211E+03 E0= -.96866211E+03  d E =-.188614E-19
  in kB      -2.13291    -2.37966    -2.49582     0.01107    -0.03274   -32.38112
  largest force 61.0 meV/Å
point 14
DAV:  10    -0.968662710095E+03    0.38990E-06   -0.13252E-05  5050   0.332E-02
   1 F= -.96866271E+03 E0= -.96866271E+03  d E =-.213679E-19
  in kB      -2.46052    -2.54830    -2.62678     0.00674    -0.05281   -32.38364
  largest force 38.7 meV/Å
point 15
DAV:  13    -0.968662983614E+03    0.23378E-05   -0.15612E-05  5650   0.309E-02
   1 F= -.96866298E+03 E0= -.96866298E+03  d E =-.613447E-19
  in kB      -2.37766    -2.43588    -2.45738     0.03376    -0.08610   -32.21840
  largest force 37.0 meV/Å
point 16
DAV:  12    -0.968662942000E+03   -0.60361E-07   -0.89531E-06  4870   0.239E-02
   1 F= -.96866294E+03 E0= -.96866294E+03  d E =-.735996E-19
  in kB      -2.36818    -2.47976    -2.49398     0.00207    -0.04348   -32.35428
  largest force 42.3 meV/Å
point 17
DAV:  12    -0.968662958346E+03    0.12893E-05   -0.20483E-05  6060   0.370E-02
   1 F= -.96866296E+03 E0= -.96866296E+03  d E =-.691339E-19
  in kB      -2.21076    -2.34982    -2.24867     0.01284    -0.02353   -32.29960
  largest force 39.1 meV/Å
point 18
DAV:  12    -0.968663225605E+03   -0.72650E-06   -0.52761E-06  4540   0.226E-02
   1 F= -.96866323E+03 E0= -.96866323E+03  d E =-.207370E-18
  in kB      -2.22041    -2.43591    -2.36918     0.02011    -0.03425   -32.21139
  largest force 35.5 meV/Å
point 19
DAV:  16    -0.968662779805E+03   -0.10184E-05   -0.94692E-06  5000   0.226E-02
   1 F= -.96866278E+03 E0= -.96866278E+03  d E =-.950854E-18
  in kB      -2.26092    -2.53736    -2.55452    -0.00189    -0.04327   -32.04569
  largest force 43.0 meV/Å
point 20
DAV:   9    -0.968663098549E+03   -0.16181E-05   -0.28070E-05  6130   0.408E-02
   1 F= -.96866310E+03 E0= -.96866310E+03  d E =-.614751E-18
  in kB      -2.24325    -2.48919    -2.48063     0.03031    -0.02277   -32.06924
  largest force 48.3 meV/Å
```

The last point's cell, positions and forces are:

```
  volume of cell :      845.54
      direct lattice vectors                 reciprocal lattice vectors
    -7.358897741  0.006742913 -0.000911484    -0.135896810 -0.000394250  0.052736672
     0.028516286-10.412960969 -0.004362085    -0.000093628 -0.096053409  0.045328155
     4.268003998  5.204310707 11.037100165    -0.000011260 -0.000037995  0.090625778

 POSITION                                       TOTAL-FORCE (eV/Angst)
 -----------------------------------------------------------------------------------
     -2.90869     -2.01680     11.00856        -0.000833     -0.000791     -0.003091
     -2.97309      2.10807     11.02036         0.000500     -0.000950      0.000285
     -5.67515     -5.17255      1.43419        -0.000770     -0.000671     -0.000864
      2.96249     -0.02497      9.61693        -0.000890      0.000641      0.002741
     -1.47627      0.13782      9.61921        -0.001021     -0.002101      0.001378
     -1.22123     -5.19325      1.40558        -0.000042     -0.001718     -0.000306
     -3.49949     -5.80447      0.00613        -0.000776     -0.003238      0.000399
      0.77180     -4.60312     11.00988        -0.001022      0.001597     -0.000054
     -0.74612     -2.54687      9.58367        -0.000847      0.000098      0.000322
     -1.97581     -7.80694      1.46577        -0.000917      0.000544     -0.001721
     -4.92656     -7.82966      1.42571        -0.000782      0.000300     -0.000032
      2.14039     -2.58689      9.51556         0.001527      0.000307     -0.000183
     -3.38527     -2.08013      3.66886        -0.000793     -0.000492     -0.000423
     -3.35942     -8.38145      3.65188        -0.001246     -0.000536     -0.001286
     -1.88463      0.00979      5.08707        -0.000168     -0.000088      0.000200
     -4.85754      0.00921      2.22441         0.001792      0.001014     -0.000585
     -2.06578     -0.08759      2.14880        -0.003310     -0.000815      0.001212
     -4.75699      0.01305      5.09889         0.000060      0.000477      0.000224
      0.28402     -0.50776      3.50952        -0.001436     -0.002877      0.000408
      0.22491     -4.61280      3.65604         0.000269      0.000014     -0.000889
     -1.20243     -2.59887      2.22893        -0.000856     -0.000850     -0.000308
      1.75472     -2.54311      5.09314        -0.000760     -0.000451     -0.000131
     -1.05940     -2.55854      5.12418        -0.000521     -0.000408     -0.000509
     -5.66203     -2.57948      2.19720        -0.001298     -0.000460      0.000483
      0.45828      3.15758      7.31391         0.000004     -0.000551     -0.000390
      0.50328     -3.15531      7.33340        -0.000267      0.000280      0.000855
      1.98947     -5.21211      8.74755         0.002554      0.002793      0.002384
     -1.05969     -5.13144      5.92863         0.000257     -0.000424     -0.001306
      1.85528     -5.21082      5.87574        -0.000344      0.000591     -0.001064
     -0.84109     -5.19319      8.79874         0.000424      0.001419     -0.001395
     -3.18386     -5.73987      7.48764         0.000056     -0.000557     -0.002594
     -3.23028      0.60021      7.34996        -0.000169     -0.000556      0.000504
     -4.70535      2.62379      5.88726         0.000957     -0.000027     -0.000714
     -1.68348      2.63285      8.74773         0.000596      0.000213      0.001518
      2.76796      2.60276      8.78813         0.001806     -0.000248     -0.000935
     -1.88326      2.70182      5.85161        -0.000167     -0.000713      0.000139
      0.31890      1.40157      5.33834        -0.000777      0.002685      0.000429
     -5.62745     -6.70808      3.63797        -0.001246      0.001220      0.002025
     -3.40426     -3.60742      5.93992         0.002347     -0.002109     -0.001922
     -1.71083     -1.48159      7.46290        -0.001697      0.001598     -0.001539
     -3.56215     -3.88499      1.87298        -0.015098      0.036026      0.002642
     -1.17232      3.89271     11.00030         0.028859     -0.034746      0.017024
     -3.09695      1.36278      9.18713         0.003878     -0.006041     -0.002797
      0.22785     -3.89041      1.80508        -0.004133     -0.000222      0.001889
      2.62290     -1.34810     11.02940        -0.007081      0.007140      0.004377
     -5.36230     -6.50860      0.00408        -0.004823      0.003571      0.003484
     -3.43208     -9.07075      1.81123         0.003738     -0.005294      0.001918
     -3.29319      1.31907      5.50188         0.001876      0.002221      0.000335
     -5.20626     -1.28675      3.66065         0.000065      0.002152      0.002134
     -1.55369     -1.31687      3.67940         0.010221      0.008270     -0.001338
      0.39612     -3.88329      5.49651         0.000240     -0.003346     -0.002280
      0.61791     -3.86554      9.16984        -0.010157     -0.005329     -0.003372
     -1.31865     -6.47097      7.32740        -0.005502     -0.001681     -0.005122
      2.31484     -6.53459      7.32304         0.001716      0.001500     -0.003224
      0.30371      1.67802     10.02751         0.002612     -0.002197     -0.001107
     -2.53008     -1.70907      0.28429         0.002368      0.005778     -0.004891
      0.25325      0.53649      1.29312        -0.003843     -0.006821     -0.020514
     -3.28985     -4.91263      9.78408         0.006626      0.005503      0.019918
     -2.31325     -5.90763      3.66599        -0.001854     -0.000841     -0.001692
      1.55160     -0.64165      7.64243         0.000102      0.000196     -0.000649
 -----------------------------------------------------------------------------------
    total drift:                                0.004532     -0.007949      0.013621
```

The levels, in eV, are:

```
on the mesh  k = 0.3333 0.5000 0.0000  highest filled 4.2943  lowest empty 6.4304
on the mesh  k = 0.0000 0.0000 0.0000  highest filled 3.9384  lowest empty 5.9828
```

The gap is 5.9828 − 4.2943 = 1.6885 eV.

The table follows the longest of each kind of bond that the unstrained crystal has, which are the contacts within 1.2 times an atom's nearest distance and under 1 Å longer than the sum of the covalent radii, or else under 1.1 times that sum, counting only a cation's distances to anions. Together, the steps are:

| strain (%) | stress (GPa) | energy (meV/atom) | volume (Å³/atom) | space group | gap on the mesh (eV) | longest Ag–O (Å) | longest Hg–O (Å) | longest K–O (Å) | longest Sb–O (Å) | longest Tl–O (Å) |
| --- | --- | --- | --- | --- | --- | --- | --- | --- | --- | --- |
| 0.00 | 0.016 | 0.00 | 14.097 | P1 | 1.709 | 2.830 | 2.938 | 2.791 | 2.036 | 2.996 |
| 5.32 | 3.207 | 7.55 | 14.092 | P1 | 1.688 | 2.722 | 3.092 | 2.819 | 2.077 | 2.926 |

At step 1 the atoms were still moving when the relaxation stopped, with a force of 48 meV/Å, so that row is no relaxed state. 

The crystal gave way or kept moving within the first step, so these steps don't measure its strength along this load.

### All the loads

In the pull along [1 1 2], the atoms were still moving when the last step stopped, with a force of 72 meV/Å. In the shear on (0 0 −1) along [−1 0 0], the atoms were still moving when the last step stopped, with a force of 48 meV/Å. These strengths are for a perfect crystal at 0 K, with its symmetry kept, and along these loads alone. The weakest direction may be another, and vibrations and flaws would lower them all. Their ranges come from the steps' size alone, and leave out the k-mesh and the functional's error.
